# Tests for magnetic moments: Sc2SnI8

The nominal charges in Sc2SnI8 are Sc +3, Sn +2 and I -1.

Our DFT code, spin-polarised r²SCAN, polymorph F2 (state F2-1), seeded moments: parallel (some lines and columns)
Crystal: 44 atoms, lattice volume = 1732.529 Å³
Starting moments: Σ|m| = 44 μB on 44 of 44 sites
SCF iter   1: F=-281975.616124 eV  dr2=2.85e2  M=8.835 μB ∫|m|=9.753 μB
SCF iter   2: F=-282217.696631 eV  dr2=1.82e1  M=0.000 μB ∫|m|=1.607 μB
SCF iter   9: F=-282228.448669 eV  dr2=1.98e-3  M=0.000 μB ∫|m|=0.105 μB
SCF iter  16: F=-282228.448850 eV  dr2=8.92e-9  M=0.000 μB ∫|m|=0.000 μB
SCF converged after 16 iterations
Magnetization: 0.0000 μB (344.0000 up, 344.0000 down)
Absolute magnetization: 0.0001 μB (∫|ρ↑−ρ↓|, with the PAW one-centre terms)
E sigma→0 (E₀):  -282228.448850 eV

Our DFT code, spin-polarised r²SCAN, polymorph F2 (state F2-1), seeded moments: opposed 1 (some lines and columns)
Crystal: 44 atoms, lattice volume = 1732.529 Å³
Starting moments: Σ|m| = 44 μB on 44 of 44 sites
SCF iter   1: F=-282008.506265 eV  dr2=2.51e2  M=-1.424 μB ∫|m|=12.859 μB
SCF iter   2: F=-282219.206183 eV  dr2=1.59e1  M=0.000 μB ∫|m|=4.186 μB
SCF iter  10: F=-282228.448566 eV  dr2=1.17e-4  M=0.000 μB ∫|m|=0.110 μB
SCF iter  18: F=-282228.448850 eV  dr2=1.85e-10  M=0.000 μB ∫|m|=0.000 μB
SCF converged after 18 iterations
Magnetization: 0.0000 μB (344.0000 up, 344.0000 down)
Absolute magnetization: 0.0001 μB (∫|ρ↑−ρ↓|, with the PAW one-centre terms)
E sigma→0 (E₀):  -282228.448850 eV

Our DFT code, spin-polarised r²SCAN, polymorph F2 (state F2-1), seeded moments: opposed 2 (some lines and columns)
Crystal: 44 atoms, lattice volume = 1732.529 Å³
Starting moments: Σ|m| = 44 μB on 44 of 44 sites
SCF iter   1: F=-282014.131511 eV  dr2=2.45e2  M=0.801 μB ∫|m|=11.306 μB
SCF iter   2: F=-282219.306376 eV  dr2=1.58e1  M=0.000 μB ∫|m|=3.658 μB
SCF iter  10: F=-282228.448656 eV  dr2=1.14e-4  M=0.000 μB ∫|m|=0.084 μB
SCF iter  18: F=-282228.448850 eV  dr2=1.64e-10  M=0.000 μB ∫|m|=0.000 μB
SCF converged after 18 iterations
Magnetization: 0.0000 μB (344.0000 up, 344.0000 down)
Absolute magnetization: 0.0001 μB (∫|ρ↑−ρ↓|, with the PAW one-centre terms)
E sigma→0 (E₀):  -282228.448850 eV

Our DFT code, spin-polarised r²SCAN, polymorph F3 (state F3-1), seeded moments: parallel (some lines and columns)
Crystal: 22 atoms, lattice volume = 872.389 Å³
Starting moments: Σ|m| = 22 μB on 22 of 22 sites
SCF iter   1: F=-140993.703961 eV  dr2=1.36e2  M=4.138 μB ∫|m|=4.646 μB
SCF iter   2: F=-141109.299246 eV  dr2=8.47e0  M=0.000 μB ∫|m|=0.799 μB
SCF iter   9: F=-141114.217487 eV  dr2=9.31e-4  M=0.000 μB ∫|m|=0.052 μB
SCF iter  16: F=-141114.217590 eV  dr2=2.94e-9  M=0.000 μB ∫|m|=0.000 μB
SCF converged after 16 iterations
Magnetization: 0.0000 μB (172.0000 up, 172.0000 down)
Absolute magnetization: 0.0000 μB (∫|ρ↑−ρ↓|, with the PAW one-centre terms)
E sigma→0 (E₀):  -141114.217590 eV

Our DFT code, spin-polarised r²SCAN, polymorph F3 (state F3-1), seeded moments: opposed 1 (some lines and columns)
Crystal: 22 atoms, lattice volume = 872.389 Å³
Starting moments: Σ|m| = 22 μB on 22 of 22 sites
SCF iter   1: F=-140999.514085 eV  dr2=1.31e2  M=0.722 μB ∫|m|=6.682 μB
SCF iter   2: F=-141110.033764 eV  dr2=7.38e0  M=0.000 μB ∫|m|=1.783 μB
SCF iter   9: F=-141114.216755 eV  dr2=6.42e-4  M=0.000 μB ∫|m|=0.162 μB
SCF iter  17: F=-141114.217590 eV  dr2=8.37e-10  M=0.000 μB ∫|m|=0.000 μB
SCF converged after 17 iterations
Magnetization: 0.0000 μB (172.0000 up, 172.0000 down)
Absolute magnetization: 0.0001 μB (∫|ρ↑−ρ↓|, with the PAW one-centre terms)
E sigma→0 (E₀):  -141114.217590 eV

Our DFT code, spin-polarised r²SCAN, polymorph F3 (state F3-1), seeded moments: opposed 2 (some lines and columns)
Crystal: 22 atoms, lattice volume = 872.389 Å³
Starting moments: Σ|m| = 22 μB on 22 of 22 sites
SCF iter   1: F=-141000.805328 eV  dr2=1.29e2  M=0.838 μB ∫|m|=5.806 μB
SCF iter   2: F=-141109.916480 eV  dr2=7.64e0  M=0.000 μB ∫|m|=1.770 μB
SCF iter   9: F=-141114.216962 eV  dr2=2.09e-4  M=0.000 μB ∫|m|=0.117 μB
SCF iter  17: F=-141114.217590 eV  dr2=3.56e-10  M=0.000 μB ∫|m|=0.000 μB
SCF converged after 17 iterations
Magnetization: 0.0000 μB (172.0000 up, 172.0000 down)
Absolute magnetization: 0.0001 μB (∫|ρ↑−ρ↓|, with the PAW one-centre terms)
E sigma→0 (E₀):  -141114.217590 eV

Our DFT code, spin-polarised r²SCAN, polymorph S169, seeded moments: parallel (some lines and columns)
Crystal: 44 atoms, lattice volume = 1736.920 Å³
Starting moments: Σ|m| = 44 μB on 44 of 44 sites
SCF iter   1: F=-281886.180354 eV  dr2=3.80e2  M=12.092 μB ∫|m|=12.767 μB
SCF iter   2: F=-282218.937105 eV  dr2=1.71e1  M=0.000 μB ∫|m|=1.983 μB
SCF iter   9: F=-282228.083603 eV  dr2=8.46e-4  M=0.000 μB ∫|m|=0.069 μB
SCF iter  16: F=-282228.083828 eV  dr2=4.84e-9  M=0.000 μB ∫|m|=0.000 μB
SCF converged after 16 iterations
Magnetization: 0.0000 μB (344.0000 up, 344.0000 down)
Absolute magnetization: 0.0001 μB (∫|ρ↑−ρ↓|, with the PAW one-centre terms)
E sigma→0 (E₀):  -282228.083828 eV

Our DFT code, spin-polarised r²SCAN, polymorph S169, seeded moments: opposed 1 (some lines and columns)
Crystal: 44 atoms, lattice volume = 1736.920 Å³
Starting moments: Σ|m| = 44 μB on 44 of 44 sites
SCF iter   1: F=-281927.690634 eV  dr2=3.37e2  M=1.565 μB ∫|m|=15.050 μB
SCF iter   2: F=-282219.257202 eV  dr2=1.60e1  M=0.000 μB ∫|m|=4.158 μB
SCF iter   9: F=-282228.082353 eV  dr2=3.60e-4  M=0.000 μB ∫|m|=0.271 μB
SCF iter  17: F=-282228.083828 eV  dr2=1.72e-9  M=0.000 μB ∫|m|=0.000 μB
SCF converged after 17 iterations
Magnetization: 0.0000 μB (344.0000 up, 344.0000 down)
Absolute magnetization: 0.0002 μB (∫|ρ↑−ρ↓|, with the PAW one-centre terms)
E sigma→0 (E₀):  -282228.083828 eV

Our DFT code, spin-polarised r²SCAN, polymorph S169, seeded moments: opposed 2 (some lines and columns)
Crystal: 44 atoms, lattice volume = 1736.920 Å³
Starting moments: Σ|m| = 44 μB on 44 of 44 sites
SCF iter   1: F=-281930.936972 eV  dr2=3.34e2  M=-0.417 μB ∫|m|=14.049 μB
SCF iter   2: F=-282218.175200 eV  dr2=1.73e1  M=0.000 μB ∫|m|=3.812 μB
SCF iter   9: F=-282228.082595 eV  dr2=4.15e-4  M=0.000 μB ∫|m|=0.240 μB
SCF iter  17: F=-282228.083828 eV  dr2=1.11e-9  M=0.000 μB ∫|m|=0.000 μB
SCF converged after 17 iterations
Magnetization: 0.0000 μB (344.0000 up, 344.0000 down)
Absolute magnetization: 0.0001 μB (∫|ρ↑−ρ↓|, with the PAW one-centre terms)
E sigma→0 (E₀):  -282228.083828 eV

Our DFT code, spin-polarised r²SCAN, polymorph S19, seeded moments: parallel (some lines and columns)
Crystal: 22 atoms, lattice volume = 866.703 Å³
Starting moments: Σ|m| = 22 μB on 22 of 22 sites
SCF iter   1: F=-141001.594403 eV  dr2=1.28e2  M=4.060 μB ∫|m|=4.602 μB
SCF iter   2: F=-141110.061775 eV  dr2=7.47e0  M=0.000 μB ∫|m|=0.796 μB
SCF iter   9: F=-141114.217971 eV  dr2=8.99e-4  M=0.000 μB ∫|m|=0.051 μB
SCF iter  16: F=-141114.217824 eV  dr2=3.15e-9  M=0.000 μB ∫|m|=0.000 μB
SCF converged after 16 iterations
Magnetization: 0.0000 μB (172.0000 up, 172.0000 down)
Absolute magnetization: 0.0000 μB (∫|ρ↑−ρ↓|, with the PAW one-centre terms)
E sigma→0 (E₀):  -141114.217824 eV

Our DFT code, spin-polarised r²SCAN, polymorph S19, seeded moments: opposed 1 (some lines and columns)
Crystal: 22 atoms, lattice volume = 866.703 Å³
Starting moments: Σ|m| = 22 μB on 22 of 22 sites
SCF iter   1: F=-141013.654629 eV  dr2=1.16e2  M=0.764 μB ∫|m|=6.364 μB
SCF iter   2: F=-141110.980011 eV  dr2=6.18e0  M=0.000 μB ∫|m|=2.048 μB
SCF iter   9: F=-141114.217168 eV  dr2=9.92e-5  M=0.000 μB ∫|m|=0.132 μB
SCF iter  17: F=-141114.217824 eV  dr2=3.44e-10  M=0.000 μB ∫|m|=0.000 μB
SCF converged after 17 iterations
Magnetization: 0.0000 μB (172.0000 up, 172.0000 down)
Absolute magnetization: 0.0001 μB (∫|ρ↑−ρ↓|, with the PAW one-centre terms)
E sigma→0 (E₀):  -141114.217824 eV

Our DFT code, spin-polarised r²SCAN, polymorph S19, seeded moments: opposed 2 (some lines and columns)
Crystal: 22 atoms, lattice volume = 866.703 Å³
Starting moments: Σ|m| = 22 μB on 22 of 22 sites
SCF iter   1: F=-141016.715582 eV  dr2=1.13e2  M=0.066 μB ∫|m|=5.168 μB
SCF iter   2: F=-141111.449511 eV  dr2=5.43e0  M=0.000 μB ∫|m|=1.404 μB
SCF iter   9: F=-141114.217561 eV  dr2=3.42e-4  M=0.000 μB ∫|m|=0.117 μB
SCF iter  17: F=-141114.217824 eV  dr2=6.32e-10  M=0.000 μB ∫|m|=0.000 μB
SCF converged after 17 iterations
Magnetization: 0.0000 μB (172.0000 up, 172.0000 down)
Absolute magnetization: 0.0001 μB (∫|ρ↑−ρ↓|, with the PAW one-centre terms)
E sigma→0 (E₀):  -141114.217824 eV

Our DFT code, spin-polarised r²SCAN, polymorph S191, seeded moments: parallel (some lines and columns)
Crystal: 22 atoms, lattice volume = 874.273 Å³
Starting moments: Σ|m| = 22 μB on 22 of 22 sites
SCF iter   1: F=-141027.183038 eV  dr2=1.02e2  M=1.711 μB ∫|m|=3.073 μB
SCF iter   2: F=-141108.689960 eV  dr2=8.93e0  M=0.000 μB ∫|m|=0.990 μB
SCF iter   9: F=-141113.985938 eV  dr2=3.61e-4  M=0.000 μB ∫|m|=0.035 μB
SCF iter  16: F=-141113.985854 eV  dr2=9.40e-10  M=0.000 μB ∫|m|=0.000 μB
SCF converged after 16 iterations
Magnetization: 0.0000 μB (172.0000 up, 172.0000 down)
Absolute magnetization: 0.0000 μB (∫|ρ↑−ρ↓|, with the PAW one-centre terms)
E sigma→0 (E₀):  -141113.985854 eV

Our DFT code, spin-polarised r²SCAN, polymorph S191, seeded moments: opposed 1 (some lines and columns)
Crystal: 22 atoms, lattice volume = 874.273 Å³
Starting moments: Σ|m| = 22 μB on 22 of 22 sites
SCF iter   1: F=-141020.562622 eV  dr2=1.09e2  M=-0.439 μB ∫|m|=6.132 μB
SCF iter   2: F=-141111.502717 eV  dr2=5.01e0  M=0.000 μB ∫|m|=1.715 μB
SCF iter   9: F=-141113.984892 eV  dr2=5.40e-4  M=0.000 μB ∫|m|=0.159 μB
SCF iter  16: F=-141113.985854 eV  dr2=1.50e-9  M=0.000 μB ∫|m|=0.000 μB
SCF converged after 16 iterations
Magnetization: 0.0000 μB (172.0000 up, 172.0000 down)
Absolute magnetization: 0.0001 μB (∫|ρ↑−ρ↓|, with the PAW one-centre terms)
E sigma→0 (E₀):  -141113.985854 eV

Our DFT code, spin-polarised r²SCAN, polymorph S191, seeded moments: opposed 2 (some lines and columns)
Crystal: 22 atoms, lattice volume = 874.273 Å³
Starting moments: Σ|m| = 22 μB on 22 of 22 sites
SCF iter   1: F=-141022.418435 eV  dr2=1.07e2  M=0.450 μB ∫|m|=5.367 μB
SCF iter   2: F=-141111.606841 eV  dr2=4.88e0  M=0.000 μB ∫|m|=1.464 μB
SCF iter   9: F=-141113.985121 eV  dr2=5.67e-4  M=0.000 μB ∫|m|=0.129 μB
SCF iter  16: F=-141113.985854 eV  dr2=1.70e-9  M=0.000 μB ∫|m|=0.000 μB
SCF converged after 16 iterations
Magnetization: 0.0000 μB (172.0000 up, 172.0000 down)
Absolute magnetization: 0.0001 μB (∫|ρ↑−ρ↓|, with the PAW one-centre terms)
E sigma→0 (E₀):  -141113.985854 eV

Our DFT code, spin-polarised r²SCAN, polymorph S36, seeded moments: parallel (some lines and columns)
Crystal: 44 atoms, lattice volume = 1748.469 Å³
Starting moments: Σ|m| = 44 μB on 44 of 44 sites
SCF iter   1: F=-282015.586096 eV  dr2=2.44e2  M=8.018 μB ∫|m|=9.208 μB
SCF iter   2: F=-282221.194196 eV  dr2=1.36e1  M=0.000 μB ∫|m|=1.594 μB
SCF iter   9: F=-282228.459866 eV  dr2=1.74e-3  M=0.000 μB ∫|m|=0.101 μB
SCF iter  16: F=-282228.459927 eV  dr2=6.63e-9  M=0.000 μB ∫|m|=0.000 μB
SCF converged after 16 iterations
Magnetization: 0.0000 μB (344.0000 up, 344.0000 down)
Absolute magnetization: 0.0001 μB (∫|ρ↑−ρ↓|, with the PAW one-centre terms)
E sigma→0 (E₀):  -282228.459927 eV

Our DFT code, spin-polarised r²SCAN, polymorph S36, seeded moments: opposed 1 (some lines and columns)
Crystal: 44 atoms, lattice volume = 1748.469 Å³
Starting moments: Σ|m| = 44 μB on 44 of 44 sites
SCF iter   1: F=-282040.669453 eV  dr2=2.18e2  M=0.550 μB ∫|m|=12.202 μB
SCF iter   2: F=-282223.248427 eV  dr2=1.04e1  M=0.000 μB ∫|m|=3.278 μB
SCF iter   9: F=-282228.458447 eV  dr2=6.96e-4  M=0.000 μB ∫|m|=0.307 μB
SCF iter  17: F=-282228.459927 eV  dr2=1.92e-9  M=0.000 μB ∫|m|=0.000 μB
SCF converged after 17 iterations
Magnetization: 0.0000 μB (344.0000 up, 344.0000 down)
Absolute magnetization: 0.0001 μB (∫|ρ↑−ρ↓|, with the PAW one-centre terms)
E sigma→0 (E₀):  -282228.459927 eV

Our DFT code, spin-polarised r²SCAN, polymorph S36, seeded moments: opposed 2 (some lines and columns)
Crystal: 44 atoms, lattice volume = 1748.469 Å³
Starting moments: Σ|m| = 44 μB on 44 of 44 sites
SCF iter   1: F=-282048.105339 eV  dr2=2.10e2  M=-0.194 μB ∫|m|=10.665 μB
SCF iter   2: F=-282223.645589 eV  dr2=1.01e1  M=0.000 μB ∫|m|=3.317 μB
SCF iter   9: F=-282228.459318 eV  dr2=1.59e-4  M=0.000 μB ∫|m|=0.165 μB
SCF iter  17: F=-282228.459927 eV  dr2=1.30e-9  M=0.000 μB ∫|m|=0.000 μB
SCF converged after 17 iterations
Magnetization: 0.0000 μB (344.0000 up, 344.0000 down)
Absolute magnetization: 0.0001 μB (∫|ρ↑−ρ↓|, with the PAW one-centre terms)
E sigma→0 (E₀):  -282228.459927 eV

Our DFT code, spin-polarised r²SCAN, polymorph S37, seeded moments: parallel (some lines and columns)
Crystal: 22 atoms, lattice volume = 869.187 Å³
Starting moments: Σ|m| = 22 μB on 22 of 22 sites
SCF iter   1: F=-140977.282586 eV  dr2=1.54e2  M=4.655 μB ∫|m|=5.073 μB
SCF iter   2: F=-141111.064307 eV  dr2=6.39e0  M=0.000 μB ∫|m|=0.900 μB
SCF iter   9: F=-141114.181833 eV  dr2=3.34e-4  M=0.000 μB ∫|m|=0.033 μB
SCF iter  16: F=-141114.181773 eV  dr2=1.55e-9  M=0.000 μB ∫|m|=0.000 μB
SCF converged after 16 iterations
Magnetization: 0.0000 μB (172.0000 up, 172.0000 down)
Absolute magnetization: 0.0000 μB (∫|ρ↑−ρ↓|, with the PAW one-centre terms)
E sigma→0 (E₀):  -141114.181773 eV

Our DFT code, spin-polarised r²SCAN, polymorph S37, seeded moments: opposed 1 (some lines and columns)
Crystal: 22 atoms, lattice volume = 869.187 Å³
Starting moments: Σ|m| = 22 μB on 22 of 22 sites
SCF iter   1: F=-140990.803641 eV  dr2=1.40e2  M=0.710 μB ∫|m|=6.855 μB
SCF iter   2: F=-141108.875665 eV  dr2=8.85e0  M=0.000 μB ∫|m|=2.370 μB
SCF iter   9: F=-141114.180816 eV  dr2=2.63e-4  M=0.000 μB ∫|m|=0.163 μB
SCF iter  17: F=-141114.181773 eV  dr2=6.23e-10  M=0.000 μB ∫|m|=0.000 μB
SCF converged after 17 iterations
Magnetization: 0.0000 μB (172.0000 up, 172.0000 down)
Absolute magnetization: 0.0001 μB (∫|ρ↑−ρ↓|, with the PAW one-centre terms)
E sigma→0 (E₀):  -141114.181773 eV

Our DFT code, spin-polarised r²SCAN, polymorph S37, seeded moments: opposed 2 (some lines and columns)
Crystal: 22 atoms, lattice volume = 869.187 Å³
Starting moments: Σ|m| = 22 μB on 22 of 22 sites
SCF iter   1: F=-140992.555385 eV  dr2=1.38e2  M=-1.172 μB ∫|m|=6.145 μB
SCF iter   2: F=-141109.079803 eV  dr2=8.65e0  M=0.000 μB ∫|m|=1.876 μB
SCF iter   9: F=-141114.181038 eV  dr2=3.09e-4  M=0.000 μB ∫|m|=0.130 μB
SCF iter  17: F=-141114.181773 eV  dr2=7.76e-10  M=0.000 μB ∫|m|=0.000 μB
SCF converged after 17 iterations
Magnetization: 0.0000 μB (172.0000 up, 172.0000 down)
Absolute magnetization: 0.0001 μB (∫|ρ↑−ρ↓|, with the PAW one-centre terms)
E sigma→0 (E₀):  -141114.181773 eV

Our DFT code, spin-polarised r²SCAN, polymorph S7, seeded moments: parallel (some lines and columns)
Crystal: 44 atoms, lattice volume = 1738.245 Å³
Starting moments: Σ|m| = 44 μB on 44 of 44 sites
SCF iter   1: F=-282007.551443 eV  dr2=2.52e2  M=8.110 μB ∫|m|=9.209 μB
SCF iter   2: F=-282220.405477 eV  dr2=1.46e1  M=0.000 μB ∫|m|=1.596 μB
SCF iter   9: F=-282228.465692 eV  dr2=1.74e-3  M=0.000 μB ∫|m|=0.101 μB
SCF iter  16: F=-282228.466104 eV  dr2=5.36e-9  M=0.000 μB ∫|m|=0.000 μB
SCF converged after 16 iterations
Magnetization: 0.0000 μB (344.0000 up, 344.0000 down)
Absolute magnetization: 0.0001 μB (∫|ρ↑−ρ↓|, with the PAW one-centre terms)
E sigma→0 (E₀):  -282228.466104 eV

Our DFT code, spin-polarised r²SCAN, polymorph S7, seeded moments: opposed 1 (some lines and columns)
Crystal: 44 atoms, lattice volume = 1738.245 Å³
Starting moments: Σ|m| = 44 μB on 44 of 44 sites
SCF iter   1: F=-282032.242338 eV  dr2=2.27e2  M=0.825 μB ∫|m|=12.417 μB
SCF iter   2: F=-282221.835273 eV  dr2=1.25e1  M=0.000 μB ∫|m|=4.020 μB
SCF iter   9: F=-282228.464648 eV  dr2=2.25e-4  M=0.000 μB ∫|m|=0.275 μB
SCF iter  17: F=-282228.466104 eV  dr2=5.46e-10  M=0.000 μB ∫|m|=0.000 μB
SCF converged after 17 iterations
Magnetization: 0.0000 μB (344.0000 up, 344.0000 down)
Absolute magnetization: 0.0001 μB (∫|ρ↑−ρ↓|, with the PAW one-centre terms)
E sigma→0 (E₀):  -282228.466104 eV

Our DFT code, spin-polarised r²SCAN, polymorph S7, seeded moments: opposed 2 (some lines and columns)
Crystal: 44 atoms, lattice volume = 1738.245 Å³
Starting moments: Σ|m| = 44 μB on 44 of 44 sites
SCF iter   1: F=-282032.705166 eV  dr2=2.26e2  M=2.234 μB ∫|m|=10.970 μB
SCF iter   2: F=-282220.175124 eV  dr2=1.47e1  M=0.000 μB ∫|m|=3.558 μB
SCF iter   9: F=-282228.464867 eV  dr2=3.73e-4  M=0.000 μB ∫|m|=0.238 μB
SCF iter  17: F=-282228.466104 eV  dr2=6.61e-10  M=0.000 μB ∫|m|=0.000 μB
SCF converged after 17 iterations
Magnetization: 0.0000 μB (344.0000 up, 344.0000 down)
Absolute magnetization: 0.0001 μB (∫|ρ↑−ρ↓|, with the PAW one-centre terms)
E sigma→0 (E₀):  -282228.466104 eV
